# A search under pressure: Er3Al4O4F13

DFT here is VASP in r²SCAN+rVV10.

S1 at 5 GPa, as DFT relaxed it:
P1; a 4.615, b 7.134, c 8.079, α 81.8, β 74.6, γ 88.3
Er 0.250 0.370 0.565
Er 0.691 0.815 0.171
Er 0.339 0.862 0.632
Al 0.703 0.486 0.873
Al 0.970 0.104 0.366
Al 0.202 0.129 0.957
Al 0.107 0.465 0.137
O 0.352 0.363 0.970
O 0.115 0.341 0.335
O 0.939 0.079 0.159
O 0.784 0.538 0.070
F 0.315 0.962 0.349
F 0.187 0.694 0.170
F 0.442 0.635 0.427
F 0.050 0.906 0.899
F 0.005 0.085 0.593
F 0.697 0.448 0.648
F 0.419 0.129 0.735
F 0.564 0.719 0.818
F 0.085 0.602 0.730
F 0.793 0.864 0.455
F 0.501 0.000 0.007
F 0.596 0.192 0.436
F 0.936 0.271 0.849
Er has 7 or 8 O/F at 2.07–2.44 Å; Al has 4 or 6 O/F at 1.73–1.97 Å.

VASP's OSZICAR for S1 at 5 GPa, and the stress from its OUTCAR, to which the script adds a correction for the finite basis (the Pulay stress):
       N       E                     dE             d eps       ncg     rms          rms(c)
DAV:   1    -0.282844735617E+03   -0.28284E+03   -0.39733E+00 12032   0.184E+01    0.338E+00
DAV:   2    -0.282812492590E+03    0.32243E-01   -0.39969E-01 12400   0.482E+00    0.273E+00
DAV:   3    -0.282807356357E+03    0.51362E-02   -0.10948E-01 13032   0.248E+00    0.162E+00
DAV:   4    -0.282806404165E+03    0.95219E-03   -0.27020E-02 12408   0.147E+00    0.640E-01
DAV:   5    -0.282805333584E+03    0.10706E-02   -0.30626E-03 12472   0.418E-01    0.170E-01
DAV:   6    -0.282805316522E+03    0.17061E-04   -0.89802E-04 12696   0.227E-01    0.871E-02
DAV:   7    -0.282805322673E+03   -0.61509E-05   -0.56225E-05  9096   0.714E-02
   1 F= -.28280532E+03 E0= -.28280532E+03  d E =-.243093E-27
  in kB      47.63232    47.80601    47.65052    -0.13073     0.16080    -0.13411
  external pressure =       47.70 kB  Pullay stress =        0.00 kB

S7 at 5 GPa, as DFT relaxed it:
P1; a 4.639, b 7.125, c 15.647, α 97.7, β 90.5, γ 91.8
Er 0.364 0.356 0.220
Er 0.110 0.801 0.415
Er 0.246 0.853 0.187
Er 0.829 0.352 0.714
Er 0.597 0.807 0.915
Er 0.723 0.845 0.685
Al 0.755 0.479 0.073
Al 0.741 0.091 0.319
Al 0.209 0.122 0.022
Al 0.712 0.450 0.433
Al 0.243 0.471 0.563
Al 0.214 0.093 0.818
Al 0.702 0.112 0.522
Al 0.000 0.457 0.927
O 0.066 0.523 0.466
O 0.608 0.326 0.334
O 0.869 0.067 0.422
O 0.059 0.355 0.021
O 0.665 0.540 0.967
O 0.051 0.319 0.831
O 0.356 0.066 0.920
O 0.546 0.348 0.516
F 0.405 0.949 0.327
F 0.616 0.679 0.416
F 0.240 0.621 0.287
F 0.388 0.893 0.051
F 0.598 0.073 0.205
F 0.856 0.432 0.182
F 0.111 0.118 0.135
F 0.916 0.713 0.106
F 0.435 0.587 0.134
F 0.878 0.853 0.277
F 0.379 0.984 0.496
F 0.080 0.179 0.284
F 0.533 0.261 0.076
F 0.881 0.949 0.826
F 0.150 0.675 0.910
F 0.727 0.620 0.787
F 0.882 0.891 0.551
F 0.066 0.072 0.703
F 0.357 0.434 0.675
F 0.586 0.110 0.632
F 0.410 0.704 0.591
F 0.930 0.587 0.634
F 0.355 0.855 0.771
F 0.887 0.985 0.997
F 0.539 0.190 0.782
F 0.019 0.256 0.576
Er has 7 or 8 O/F at 2.07–2.48 Å; Al has 4 or 6 O/F at 1.70–1.97 Å.

VASP's OSZICAR for S7 at 5 GPa, and the stress from its OUTCAR, to which the script adds a correction for the finite basis (the Pulay stress):
       N       E                     dE             d eps       ncg     rms          rms(c)
DAV:   1    -0.565458930967E+03   -0.56546E+03   -0.95977E+00 17208   0.188E+01    0.487E+00
DAV:   2    -0.565428460914E+03    0.30470E-01   -0.88460E-01 17496   0.527E+00    0.359E+00
DAV:   3    -0.565421349452E+03    0.71115E-02   -0.33427E-01 17600   0.325E+00    0.177E+00
DAV:   4    -0.565409666847E+03    0.11683E-01   -0.69130E-02 17440   0.195E+00    0.859E-01
DAV:   5    -0.565410050534E+03   -0.38369E-03   -0.50953E-03 17744   0.402E-01    0.244E-01
DAV:   6    -0.565409969139E+03    0.81395E-04   -0.49921E-04 18112   0.117E-01    0.141E-01
DAV:   7    -0.565409968009E+03    0.11304E-05   -0.20861E-05  8488   0.461E-02
   1 F= -.56540997E+03 E0= -.56540997E+03  d E =-.935133E-17
  in kB      49.05106    49.08973    49.07422    -0.05671    -0.06762    -0.12693
  external pressure =       49.07 kB  Pullay stress =        0.00 kB

S40 at 5 GPa, as DFT relaxed it:
P1; a 7.159, b 8.061, c 9.249, α 74.6, β 87.6, γ 81.6
Er 0.369 0.566 0.127
Er 0.800 0.167 0.339
Er 0.854 0.634 0.173
Er 0.371 0.572 0.627
Er 0.820 0.169 0.847
Er 0.861 0.631 0.678
Al 0.471 0.872 0.357
Al 0.105 0.379 0.486
Al 0.130 0.956 0.104
Al 0.466 0.137 0.056
Al 0.486 0.878 0.853
Al 0.105 0.365 0.987
Al 0.144 0.938 0.603
Al 0.468 0.141 0.558
O 0.360 0.972 0.177
O 0.342 0.337 0.056
O 0.532 0.074 0.393
O 0.284 0.834 0.484
O 0.361 0.982 0.683
O 0.337 0.339 0.556
O 0.079 0.157 0.972
O 0.543 0.071 0.895
F 0.965 0.344 0.162
F 0.090 0.160 0.470
F 0.694 0.166 0.100
F 0.637 0.425 0.215
F 0.908 0.898 0.025
F 0.073 0.598 0.503
F 0.459 0.644 0.334
F 0.124 0.732 0.213
F 0.712 0.829 0.278
F 0.603 0.729 0.039
F 0.869 0.438 0.396
F 0.004 0.008 0.255
F 0.195 0.428 0.301
F 0.964 0.346 0.655
F 0.697 0.178 0.587
F 0.636 0.423 0.728
F 0.911 0.910 0.526
F 0.082 0.591 0.009
F 0.450 0.655 0.843
F 0.117 0.731 0.727
F 0.718 0.828 0.778
F 0.623 0.715 0.538
F 0.864 0.452 0.902
F 0.005 0.020 0.737
F 0.190 0.433 0.799
F 0.272 0.847 0.971
Er has 7 or 8 O/F at 2.06–2.47 Å; Al has 4 to 6 O/F at 1.72–1.95 Å.

VASP's OSZICAR for S40 at 5 GPa, and the stress from its OUTCAR, to which the script adds a correction for the finite basis (the Pulay stress):
       N       E                     dE             d eps       ncg     rms          rms(c)
DAV:   1    -0.565024015833E+03   -0.56502E+03   -0.94812E+00 14712   0.188E+01    0.481E+00
DAV:   2    -0.565003462860E+03    0.20553E-01   -0.89214E-01 15040   0.536E+00    0.361E+00
DAV:   3    -0.564996466829E+03    0.69960E-02   -0.32917E-01 15208   0.330E+00    0.178E+00
DAV:   4    -0.564985141506E+03    0.11325E-01   -0.66005E-02 15040   0.192E+00    0.993E-01
DAV:   5    -0.564985445923E+03   -0.30442E-03   -0.59489E-03 15464   0.437E-01    0.286E-01
DAV:   6    -0.564985355153E+03    0.90771E-04   -0.54087E-04 15656   0.142E-01    0.145E-01
DAV:   7    -0.564985350910E+03    0.42428E-05   -0.23750E-05  7440   0.416E-02
   1 F= -.56498535E+03 E0= -.56498535E+03  d E =-.112893E-18
  in kB      49.56086    49.52846    49.55134     0.11405    -0.07159    -0.02859
  external pressure =       49.55 kB  Pullay stress =        0.00 kB

AlF3 at 5 GPa, as DFT relaxed it:
R-3c; a 4.602, b 4.602, c 12.468, α 90.0, β 90.0, γ 120.0
Al 6b 0.000 0.000 0.500
F 18e 0.963 0.667 0.417
Al has 6 F at 1.79 Å.

VASP's OSZICAR for AlF3 at 5 GPa, and the stress from its OUTCAR, to which the script adds a correction for the finite basis (the Pulay stress):
       N       E                     dE             d eps       ncg     rms          rms(c)
DAV:   1    -0.614037786724E+02   -0.61404E+02   -0.82527E-01 13018   0.104E+01    0.128E+00
DAV:   2    -0.613957603465E+02    0.80183E-02   -0.44843E-02 16368   0.236E+00    0.153E+00
DAV:   3    -0.613948771823E+02    0.88316E-03   -0.31273E-03 16292   0.532E-01    0.987E-01
DAV:   4    -0.613951122183E+02   -0.23504E-03   -0.53695E-04 16336   0.320E-01    0.222E-01
DAV:   5    -0.613952314631E+02   -0.11924E-03   -0.24345E-04 16346   0.126E-01    0.441E-02
DAV:   6    -0.613952274745E+02    0.39886E-05   -0.60887E-06 10904   0.286E-02    0.954E-03
DAV:   7    -0.613952319602E+02   -0.44856E-05   -0.19337E-06  8304   0.281E-02    0.350E-03
DAV:   8    -0.613952310516E+02    0.90859E-06   -0.71956E-07  7392   0.734E-03
   1 F= -.61395231E+02 E0= -.61395231E+02  d E =-.896718E-23
  in kB      44.32128    44.32128    45.40640    -0.00000     0.00000     0.00000
  external pressure =       44.68 kB  Pullay stress =        0.00 kB

Al2O3 at 5 GPa, as DFT relaxed it:
R-3c; a 4.722, b 4.722, c 12.879, α 90.0, β 90.0, γ 120.0
Al 12c 0.667 0.333 0.482
O 18e 0.693 0.000 0.250
Al has 6 O at 1.84–1.95 Å.

VASP's OSZICAR for Al2O3 at 5 GPa, and the stress from its OUTCAR, to which the script adds a correction for the finite basis (the Pulay stress):
       N       E                     dE             d eps       ncg     rms          rms(c)
DAV:   1    -0.951018973216E+02   -0.95102E+02   -0.14316E+00 13576   0.103E+01    0.208E+00
DAV:   2    -0.950836253537E+02    0.18272E-01   -0.92253E-02 17392   0.313E+00    0.211E+00
DAV:   3    -0.950818919986E+02    0.17334E-02   -0.15133E-02 17320   0.875E-01    0.113E+00
DAV:   4    -0.950826777921E+02   -0.78579E-03   -0.25658E-03 16656   0.681E-01    0.425E-01
DAV:   5    -0.950826330719E+02    0.44720E-04   -0.87064E-04 16968   0.225E-01    0.244E-02
DAV:   6    -0.950826387271E+02   -0.56551E-05   -0.72281E-05 17008   0.713E-02    0.252E-02
DAV:   7    -0.950826549372E+02   -0.16210E-04   -0.28647E-06 10160   0.273E-02    0.523E-03
DAV:   8    -0.950826512412E+02    0.36960E-05   -0.13025E-06  8200   0.987E-03    0.219E-03
DAV:   9    -0.950826516401E+02   -0.39888E-06   -0.30295E-07  8184   0.893E-03
   1 F= -.95082652E+02 E0= -.95082652E+02  d E =-.709773E-23
  in kB      47.97460    47.97460    47.75139     0.00000     0.00000    -0.00000
  external pressure =       47.90 kB  Pullay stress =        0.00 kB
